# The study of a defect in HSE06 for F1-1: KRbAgSn3F9

Its self-consistent runs, the preliminary ones and those for corrections included. Energies and band edges depend on the cutoff and k-points, and different programs and functionals share no zero. A gap that is reported also takes in k-points off these meshes
| Program | Functional | Cutoff (eV) | Cell | Å³/atom | k-points | Energy (eV) | Band edges on its mesh (eV) | Pressure (GPa) | Largest force (eV/Å) |
| --- | --- | --- | --- | --- | --- | --- | --- | --- | --- |
| Our DFT code | r2scan+rvv10 | 500 | Rb2K2Ag2Sn6F18 | 18.292 | 10 | −75652.83377 | 4.6357 7.3091 | −0.236 | 0.0870 |
| Our DFT code | r2scan+rvv10 | 500 | Rb2K2Ag2Sn6F18 | 18.201 | 10 | −75652.83923 | 4.6837 7.3559 | −0.005 | 0.0040 |
| Our DFT code | r2scan+rvv10 | 500 | Rb2K2Ag2Sn6F18 | 18.201 | 38 | −75652.84052 | 4.7331 7.3556 | −0.006 | 0.0040 |
| Our DFT code | r2scan (the frozen core as stored) | 500 | Rb2K2Ag2Sn6F18 | 18.201 | 10 | −75678.83855 | 4.6978 7.3920 | 0.946 | 0.0188 |
| Our DFT code | r2scan (the frozen core as stored) | 500 | Rb2K2Ag2Sn6F18 | 18.201 | 38 | −75678.83978 | 4.7464 7.3917 | 0.944 | 0.0185 |
| Our DFT code | r2scan (the frozen core as stored) | 500 | Rb2K2Ag2Sn6F18 | 18.201 | 38 | −75678.83978 | 4.7464 7.3917 |  |  |
| Our DFT code | hse06 (the frozen core as stored) | 500 | Rb2K2Ag2Sn6F18 | 18.201 | 7 | −75540.68676 | 4.3290 7.5987 |  |  |
| Our DFT code | r2scan (the frozen core as stored) | 500 | Rb2K2Ag2Sn6F18 | 18.201 | 22 | −75678.83978 | 4.7545 7.3917 | 0.944 | 0.0185 |
| VASP | r2scan | 420 | Rb2K2Ag2Sn6F18 | 18.201 | 22 | −361.06616 |  | −1.716 | 0.2347 |
| VASP | r2scan+rvv10 | 420 | Rb2K2Ag2Sn6F18 | 18.201 | 22 | −352.31494 |  | −2.598 | 0.2474 |
| Our DFT code | r2scan | 500 | Rb2K2Ag2Sn6F18 | 18.201 | 10 | −75678.86521 | 4.7001 7.3937 | 0.937 | 0.0243 |
| Our DFT code | r2scan | 500 | Rb2K2Ag2Sn6F18 | 18.201 | 38 | −75678.86644 | 4.7487 7.3935 | 0.936 | 0.0240 |
| Our DFT code | r2scan | 500 | Rb2K2Ag2Sn6F18 | 18.201 | 10 | −75678.86521 | 4.7001 7.3937 |  |  |
| Our DFT code | r2scan | 500 | Rb2K2Ag2Sn6F18 | 18.201 | 20 | −75678.86640 | 4.7399 7.3935 |  |  |

Its other runs
| Program | Run | Functional | Cutoff or basis | Atoms | k-mesh | Charge | Energy (eV) | Levels round the gap (eV) |
| --- | --- | --- | --- | --- | --- | --- | --- | --- |
| VASP | supercell | pbesol | 300 eV | 90 | one point |  | −422.24182 | −0.002 0.073 2.528 2.749 |
| VASP | supercell | pbesol | 300 eV | 89 | one point | -1 | −418.10576 | −0.177 −0.091 2.447 2.704 |
| VASP | supercell | pbesol | 300 eV | 89 | one point | -1 | −418.01440 | −0.151 −0.132 2.449 2.663 |
| VASP | supercell | pbesol | 300 eV | 89 | one point | -1 | −418.01543 | −0.176 −0.138 2.441 2.659 |
| VASP | supercell | pbesol | 300 eV | 89 | one point | -1 | −418.01380 | −0.148 −0.131 2.449 2.664 |
| VASP | supercell | pbesol | 300 eV | 89 | one point | +1 | −418.00944 | −0.205 −0.121 0.024 2.420 |
| VASP | supercell | pbesol | 300 eV | 89 | one point | +1 | −418.01900 | −0.200 −0.109 0.024 2.418 |
| VASP | supercell | pbesol | 300 eV | 89 | one point |  | −418.05159 | −0.171 −0.078 2.430 2.695; −0.204 −0.133 −0.017 2.453 |
| VASP | supercell | pbesol | 300 eV | 89 | one point |  | −418.05222 | −0.172 −0.087 2.429 2.699; −0.186 −0.137 −0.023 2.453 |
| VASP | supercell | r2scan+rvv10 | 420 eV | 90 | one point |  | −1057.04277 | 0.603 0.679 3.541 3.752 |
| VASP | supercell | r2scan+rvv10 | 420 eV | 89 | one point | -1 | −1034.48459 | 0.407 0.509 3.459 3.703 |
| VASP | supercell distorted for a carrier | pbesol | 300 eV | 89 | one point | -1 | −417.25406 | −0.039 1.390 2.376 2.703 |
| VASP | supercell distorted for a carrier | pbesol | 300 eV | 89 | one point | -1 | −417.29147 | −0.064 1.337 2.386 2.700 |
| VASP | supercell distorted for a carrier | pbesol | 300 eV | 89 | one point | -1 | −417.82885 | 0.068 0.345 2.402 2.656 |
| VASP | supercell distorted for a carrier | pbesol | 300 eV | 89 | one point | -1 | −417.67996 | 0.031 0.629 2.402 2.695 |
| VASP | supercell distorted for a carrier | r2scan+rvv10 | 420 eV | 89 | one point | -1 | −1033.42449 | 0.520 2.136 3.372 3.692 |
| VASP | supercell | pbesol | 300 eV | 89 | one point | -1 | −418.10473 | −0.177 −0.097 2.444 2.704 |
| VASP | supercell | hse06 | 420 eV | 89 | one point | -1 | −496.97242 | 0.005 0.106 3.709 3.959 |
| VASP | supercell | hse06 | 420 eV | 90 | one point |  | −501.40058 | 0.195 0.273 3.788 4.000 |
| VASP | supercell | hse06 | 420 eV | 89 | one point |  | −497.49173 | 0.070 0.165 3.685 3.979; 0.065 0.159 1.293 3.698 |
